# A pull to the peak of the stress for S2: Pd2SCl6

Its self-consistent runs, the preliminary ones and those for corrections included. Energies and band edges depend on the cutoff and k-points, and different programs and functionals share no zero. A gap that is reported also takes in k-points off these meshes
| Program | Functional | Cutoff (eV) | Cell | Å³/atom | k-points | Energy (eV) | Band edges on its mesh (eV) | Pressure (GPa) | Largest force (eV/Å) |
| --- | --- | --- | --- | --- | --- | --- | --- | --- | --- |
| Our DFT code | r2scan+rvv10 | 500 | Pd4S2Cl12 | 24.728 | 14 | −42750.62428 | 3.8570 5.2011 | 0.000 | 0.0007 |
| Our DFT code | r2scan+rvv10 | 500 | Pd4S2Cl12 | 24.728 | 51 | −42750.62453 | 3.8478 5.1985 | 0.000 | 0.0014 |
| Our DFT code | r2scan+rvv10 | 500 | Pd4S2Cl12 | 24.836 | 19 | −42750.62062 | 3.7845 5.1569 | −0.066 | 0.0023 |
| Our DFT code | r2scan+rvv10 | 500 | Pd4S2Cl12 | 25.085 | 19 | −42750.61786 | 3.6696 5.0377 | −0.194 | 0.0024 |
| Our DFT code | r2scan+rvv10 | 500 | Pd4S2Cl12 | 25.085 | 19 | −42750.61823 | 3.6806 5.0543 | −0.161 | 0.0025 |
| Our DFT code | r2scan+rvv10 | 500 | Pd4S2Cl12 | 24.834 | 19 | −42750.61921 | 3.7845 5.1500 | −0.067 | 0.0024 |
| Our DFT code | r2scan+rvv10 | 500 | Pd4S2Cl12 | 24.834 | 19 | −42750.61914 | 3.7566 5.1563 | −0.088 | 0.0024 |
| Our DFT code | r2scan+rvv10 | 500 | Pd4S2Cl12 | 24.834 | 19 | −42750.61933 | 3.7847 5.1426 | −0.069 | 0.0021 |
| Our DFT code | r2scan+rvv10 | 500 | Pd4S2Cl12 | 24.888 | 19 | −42750.62115 | 3.7889 5.1328 | −0.078 | 0.0017 |
| Our DFT code | r2scan+rvv10 | 500 | Pd4S2Cl12 | 24.883 | 19 | −42750.62116 | 3.7878 5.1351 | −0.080 | 0.0012 |
| Our DFT code | r2scan+rvv10 | 500 | Pd4S2Cl12 | 25.326 | 19 | −42750.58025 | 3.5928 4.9384 | −0.216 | 0.0010 |
| Our DFT code | r2scan+rvv10 | 500 | Pd4S2Cl12 | 25.418 | 19 | −42750.58111 | 3.5693 4.9039 | −0.234 | 0.0010 |
| Our DFT code | r2scan+rvv10 | 500 | Pd4S2Cl12 | 25.424 | 19 | −42750.58131 | 3.5730 4.8999 | −0.228 | 0.0012 |
| Our DFT code | r2scan+rvv10 | 500 | Pd4S2Cl12 | 25.432 | 19 | −42750.58148 | 3.5748 4.8946 | −0.225 | 0.0006 |
| Our DFT code | r2scan+rvv10 | 500 | Pd4S2Cl12 | 26.091 | 19 | −42750.49987 | 3.2693 4.6431 | −0.285 | 0.0011 |
| Our DFT code | r2scan+rvv10 | 500 | Pd4S2Cl12 | 26.159 | 19 | −42750.51278 | 3.2158 4.6220 | −0.266 | 0.0006 |
| Our DFT code | r2scan+rvv10 | 500 | Pd4S2Cl12 | 26.187 | 19 | −42750.52832 | 3.1470 4.6191 | −0.239 | 0.0006 |
| Our DFT code | r2scan+rvv10 | 500 | Pd4S2Cl12 | 26.181 | 19 | −42750.54790 | 3.1340 4.6241 | −0.213 | 0.0018 |
| Our DFT code | r2scan+rvv10 | 500 | Pd4S2Cl12 | 26.142 | 19 | −42750.56262 | 3.1163 4.6372 | −0.199 | 0.0010 |
| Our DFT code | r2scan+rvv10 | 500 | Pd4S2Cl12 | 26.066 | 19 | −42750.59374 | 3.0914 4.6692 | −0.232 | 0.0018 |
| Our DFT code | r2scan+rvv10 | 500 | Pd4S2Cl12 | 25.897 | 19 | −42750.60820 | 3.1769 4.7308 | −0.184 | 0.0008 |
| Our DFT code | r2scan+rvv10 | 500 | Pd4S2Cl12 | 25.588 | 19 | −42750.61438 | 3.2894 4.8545 | −0.086 | 0.0013 |
| Our DFT code | r2scan+rvv10 | 500 | Pd4S2Cl12 | 25.534 | 19 | −42750.61482 | 3.3187 4.8807 | −0.053 | 0.0019 |
| Our DFT code | r2scan+rvv10 | 500 | Pd4S2Cl12 | 25.540 | 19 | −42750.61491 | 3.3147 4.8766 | −0.059 | 0.0009 |
| Our DFT code | r2scan+rvv10 | 500 | Pd4S2Cl12 | 25.163 | 19 | −42750.60563 | 3.6811 5.0094 | −0.171 | 0.0022 |
| Our DFT code | r2scan+rvv10 | 500 | Pd4S2Cl12 | 25.140 | 19 | −42750.60562 | 3.6835 5.0197 | −0.168 | 0.0027 |
| Our DFT code | r2scan+rvv10 | 500 | Pd4S2Cl12 | 25.772 | 19 | −42750.54233 | 3.4271 4.7604 | −0.265 | 0.0004 |
| Our DFT code | r2scan+rvv10 | 500 | Pd4S2Cl12 | 25.833 | 19 | −42750.54679 | 3.4047 4.7343 | −0.253 | 0.0016 |
| Our DFT code | r2scan+rvv10 | 500 | Pd4S2Cl12 | 25.862 | 19 | −42750.55342 | 3.3600 4.7304 | −0.217 | 0.0009 |
| Our DFT code | r2scan+rvv10 | 500 | Pd4S2Cl12 | 25.863 | 19 | −42750.56122 | 3.2891 4.7411 | −0.163 | 0.0008 |
| Our DFT code | r2scan+rvv10 | 500 | Pd4S2Cl12 | 25.831 | 19 | −42750.57041 | 3.2685 4.7586 | −0.099 | 0.0012 |
| Our DFT code | r2scan+rvv10 | 500 | Pd4S2Cl12 | 25.769 | 19 | −42750.57143 | 3.2652 4.7823 | −0.040 | 0.0013 |
| Our DFT code | r2scan+rvv10 | 500 | Pd4S2Cl12 | 25.811 | 19 | −42750.57540 | 3.2694 4.7688 | −0.077 | 0.0005 |
| Our DFT code | r2scan+rvv10 | 500 | Pd4S2Cl12 | 25.787 | 19 | −42750.57907 | 3.2806 4.7796 | −0.067 | 0.0004 |
| Our DFT code | r2scan+rvv10 | 500 | Pd4S2Cl12 | 25.715 | 19 | −42750.58911 | 3.3105 4.8057 | −0.039 | 0.0009 |
| Our DFT code | r2scan+rvv10 | 500 | Pd4S2Cl12 | 25.492 | 19 | −42750.60968 | 3.3678 4.8836 | 0.031 | 0.0019 |
| Our DFT code | r2scan+rvv10 | 500 | Pd4S2Cl12 | 25.395 | 19 | −42750.61508 | 3.4056 4.9208 | 0.059 | 0.0015 |
| Our DFT code | r2scan+rvv10 | 500 | Pd4S2Cl12 | 25.430 | 19 | −42750.61659 | 3.3946 4.9094 | 0.042 | 0.0010 |
| Our DFT code | r2scan+rvv10 | 500 | Pd4S2Cl12 | 25.443 | 19 | −42750.61665 | 3.3873 4.9058 | 0.036 | 0.0013 |
| Our DFT code | r2scan+rvv10 | 500 | Pd4S2Cl12 | 25.288 | 19 | −42750.59433 | 3.6295 4.9551 | −0.201 | 0.0008 |
| Our DFT code | r2scan+rvv10 | 500 | Pd4S2Cl12 | 25.618 | 19 | −42750.56278 | 3.4990 4.8198 | −0.250 | 0.0016 |
| Our DFT code | r2scan+rvv10 | 500 | Pd4S2Cl12 | 25.637 | 19 | −42750.56382 | 3.4983 4.8086 | −0.241 | 0.0024 |
| Our DFT code | r2scan+rvv10 | 500 | Pd4S2Cl12 | 25.666 | 19 | −42750.56595 | 3.4873 4.7960 | −0.216 | 0.0015 |
| Our DFT code | r2scan+rvv10 | 500 | Pd4S2Cl12 | 25.682 | 19 | −42750.56896 | 3.4473 4.7972 | −0.177 | 0.0006 |
| Our DFT code | r2scan+rvv10 | 500 | Pd4S2Cl12 | 25.679 | 19 | −42750.56800 | 3.4683 4.7969 | −0.191 | 0.0017 |
| Our DFT code | r2scan+rvv10 | 500 | Pd4S2Cl12 | 25.677 | 19 | −42750.56848 | 3.4654 4.7996 | −0.182 | 0.0010 |
| Our DFT code | r2scan+rvv10 | 500 | Pd4S2Cl12 | 25.667 | 19 | −42750.57121 | 3.4303 4.8149 | −0.129 | 0.0012 |
| Our DFT code | r2scan+rvv10 | 500 | Pd4S2Cl12 | 25.630 | 19 | −42750.57730 | 3.3652 4.8413 | −0.041 | 0.0015 |
| Our DFT code | r2scan+rvv10 | 500 | Pd4S2Cl12 | 25.561 | 19 | −42750.58406 | 3.3787 4.8646 | 0.041 | 0.0015 |
| Our DFT code | r2scan+rvv10 | 500 | Pd4S2Cl12 | 25.493 | 19 | −42750.58409 | 3.3707 4.8855 | 0.088 | 0.0025 |
| Our DFT code | r2scan+rvv10 | 500 | Pd4S2Cl12 | 25.586 | 19 | −42750.60054 | 3.3533 4.8455 | 0.022 | 0.0019 |
| Our DFT code | r2scan+rvv10 | 500 | Pd4S2Cl12 | 25.499 | 19 | −42750.61231 | 3.3861 4.8759 | 0.050 | 0.0007 |
| Our DFT code | r2scan+rvv10 | 500 | Pd4S2Cl12 | 25.455 | 19 | −42750.61242 | 3.4054 4.8954 | 0.070 | 0.0021 |
